# A search for the first reaction for S7: SrSn3PbTe9

Its self-consistent runs, the preliminary ones and those for corrections included. Energies and band edges depend on the cutoff and k-points, and different programs and functionals share no zero
| Program | Functional | Cutoff (eV) | Cell | Å³/atom | k-points | Energy (eV) | Pressure (GPa) | Largest force (eV/Å) |
| --- | --- | --- | --- | --- | --- | --- | --- | --- |
| VASP | r2scan+rvv10 (spin) | 500 | Sn3Te4 | 33.362 | 5 | −175.69430 |  | 0.2524 |
| VASP | r2scan+rvv10 | 600 | Sn3Te4 | 31.983 | 8 | −175.70281 | −0.030 | 0.0099 |
| VASP | r2scan+rvv10 | 600 | Sn3Te4 | 31.983 | 30 | −175.67772 | 0.106 | 0.1061 |
| VASP | r2scan+rvv10 (spin) | 500 | Sr1Te1 | 37.792 | 8 | −48.85987 |  | 0.0000 |
| VASP | r2scan+rvv10 | 600 | Sr1Te1 | 37.225 | 8 | −48.86227 | −0.003 | 0.0000 |
| VASP | r2scan+rvv10 | 600 | Sr1Te1 | 37.225 | 20 | −48.87360 | −0.071 | 0.0000 |
| VASP | r2scan+rvv10 (spin) | 500 | Sn1Te5Pb4 | 34.786 | 4 | −377.39932 |  | 0.1101 |
| VASP | r2scan+rvv10 | 600 | Sn1Te5Pb4 | 33.585 | 4 | −377.48116 | −0.010 | 0.0070 |
| VASP | r2scan+rvv10 | 600 | Sn1Te5Pb4 | 33.585 | 14 | −377.29503 | 0.330 | 0.0281 |
| VASP | r2scan+rvv10 | 600 | O1H2 | 650.000 | 1 | −15.06425 | −0.002 | 0.0013 |
| VASP | r2scan+rvv10 | 600 | O1H2 | 650.000 | 1 | −15.06427 | −0.002 | 0.0012 |
| VASP | r2scan+rvv10 (spin) | 500 | H24O12 | 7.553 | 6 | −189.25167 |  | 0.1471 |
| VASP | r2scan+rvv10 | 600 | H24O12 | 7.623 | 6 | −189.36404 | 0.038 | 0.0119 |
| VASP | r2scan+rvv10 | 600 | H24O12 | 7.623 | 16 | −189.36406 | −0.232 | 0.0119 |
| VASP | r2scan+rvv10 (spin) | 500 | H24O12 | 7.799 | 6 | −189.14530 |  | 0.1302 |
| VASP | r2scan+rvv10 | 600 | H24O12 | 7.701 | 6 | −189.29033 | 0.054 | 0.0072 |
| VASP | r2scan+rvv10 | 600 | H24O12 | 7.701 | 18 | −189.29000 | −0.189 | 0.0077 |
| VASP | r2scan+rvv10 (spin) | 500 | H8O4 | 6.227 | 12 | −63.04217 |  | 0.1829 |
| VASP | r2scan+rvv10 | 600 | H8O4 | 6.064 | 12 | −63.09340 | 0.126 | 0.0226 |
| VASP | r2scan+rvv10 | 600 | H8O4 | 6.064 | 40 | −63.09294 | −0.169 | 0.0225 |
| VASP | r2scan+rvv10 (spin) | 500 | Sr2H8O6 | 9.325 | 12 | −127.72905 |  | 0.1914 |
| VASP | r2scan+rvv10 | 600 | Sr2H8O6 | 9.164 | 10 | −127.77882 | 0.001 | 0.0166 |
| VASP | r2scan+rvv10 | 600 | Sr2H8O6 | 9.164 | 36 | −127.77913 | −0.117 | 0.0167 |
| VASP | r2scan+rvv10 (spin) | 500 | Sn7Te10 | 32.587 | 5 | −426.62160 |  | 0.2910 |
| VASP | r2scan+rvv10 | 600 | Sn7Te10 | 31.490 | 5 | −426.76500 | −0.048 | 0.0054 |
| VASP | r2scan+rvv10 | 600 | Sn7Te10 | 31.490 | 14 | −426.65153 | 0.007 | 0.1332 |
| VASP | r2scan+rvv10 | 600 | Sn7Te10 | 31.928 | 14 | −426.73567 | 0.035 | 0.0258 |
| VASP | r2scan+rvv10 (spin) | 500 | Te1Pb1 | 34.995 | 8 | −81.78217 |  | 0.0000 |
| VASP | r2scan+rvv10 | 600 | Te1Pb1 | 34.299 | 8 | −81.78840 | 0.060 | 0.0000 |
| VASP | r2scan+rvv10 | 600 | Te1Pb1 | 34.299 | 20 | −81.79851 | 0.003 | 0.0000 |
| VASP | r2scan+rvv10 (spin) | 500 | Sn4Te5 | 32.768 | 5 | −225.82507 |  | 0.0336 |
| VASP | r2scan+rvv10 | 600 | Sn4Te5 | 31.645 | 7 | −225.88027 | −0.003 | 0.0046 |
| VASP | r2scan+rvv10 | 600 | Sn4Te5 | 31.645 | 27 | −225.80692 | 0.174 | 0.1359 |
